# The filling of voids for S1: CsZnCuF4

Its self-consistent runs, the preliminary ones and those for corrections included. Energies and band edges depend on the cutoff and k-points, and different programs and functionals share no zero
| Program | Functional | Cutoff (eV) | Cell | Å³/atom | k-points | Energy (eV) | Pressure (GPa) | Largest force (eV/Å) |
| --- | --- | --- | --- | --- | --- | --- | --- | --- |
| VASP | r2scan+rvv10 (spin) | 500 | Cs4Cu4Zn4F16 | 16.087 | 6 | −291.59819 |  | 0.0321 |
| VASP | r2scan+rvv10 | 600 | Cs4Cu4Zn4F16 | 16.061 | 5 | −291.54600 | −0.008 | 0.0035 |
| VASP | r2scan+rvv10 (spin) | 500 | Cs4Cu4Zn4F16Li1 | 16.435 | 7 | −296.32932 |  | 0.7484 |
| VASP | r2scan+rvv10 (spin) | 600 | Cs4Cu4Zn4F16Li1 | 16.319 | 10 | −296.50855 | 0.052 | 0.0338 |
| VASP | r2scan+rvv10 (spin) | 600 | Cs4Cu4Zn4F16Li1 | 16.319 | 36 | −296.50842 | 0.017 | 0.0362 |
| VASP | r2scan+rvv10 (spin) | 500 | Cs4Cu4Zn4F16Li2 | 15.776 | 6 | −301.78077 |  | 0.7918 |
| VASP | r2scan+rvv10 (spin) | 600 | Cs4Cu4Zn4F16Li2 | 15.890 | 8 | −302.39375 | −0.029 | 0.0171 |
| VASP | r2scan+rvv10 (spin) | 600 | Cs4Cu4Zn4F16Li2 | 15.896 | 8 | −302.39218 | −0.007 | 0.0067 |
| VASP | r2scan+rvv10 (spin) | 500 | Cs4Cu4Zn4F16Li2 | 15.896 | 6 | −302.47128 |  | 0.0798 |
| VASP | r2scan+rvv10 (spin) | 600 | Cs4Cu4Zn4F16Li2 | 15.924 | 18 | −302.38164 | −0.044 | 0.0148 |
| VASP | r2scan+rvv10 | 500 | Cs4Cu4Zn4F16Li2 | 15.924 | 14 | −302.44695 |  | 0.2165 |
| VASP | r2scan+rvv10 (spin) | 500 | Cs4Cu4Zn4F16Li2 | 15.924 | 14 | −302.46084 |  | 0.0387 |
| VASP | r2scan+rvv10 (spin) | 500 | Cs4Cu4Zn4F16Li2 | 15.924 | 14 | −302.57270 |  | 0.1055 |
| VASP | r2scan+rvv10 (spin) | 500 | Cs4Cu4Zn4F16Li2 | 15.924 | 14 | −302.46485 |  | 0.1261 |
| VASP | r2scan+rvv10 (spin) | 600 | Cs4Cu4Zn4F16Li2 | 15.924 | 33 | −302.38196 | −0.048 | 0.0687 |
| VASP | r2scan+rvv10 (spin) | 600 | Cs4Cu4Zn4F16Li2 | 15.905 | 10 | −302.49348 | 0.066 | 0.0045 |
| VASP | r2scan+rvv10 (spin) | 600 | Cs4Cu4Zn4F16Li2 | 15.905 | 18 | −302.49376 | 0.004 | 0.0043 |
| VASP | r2scan+rvv10 (spin) | 500 | Li1F1 | 8.176 | 20 | −13.27824 |  | 0.0000 |
| VASP | r2scan+rvv10 | 600 | Li1F1 | 7.865 | 16 | −13.28396 | 0.098 | 0.0000 |
| VASP | r2scan+rvv10 | 600 | Li1F1 | 7.865 | 56 | −13.28395 | −0.220 | 0.0000 |
| VASP | r2scan+rvv10 (spin) | 500 | Zn2F4 | 11.515 | 15 | −43.90478 |  | 0.0088 |
| VASP | r2scan+rvv10 | 600 | Zn2F4 | 11.451 | 12 | −43.88317 | −0.113 | 0.0015 |
| VASP | r2scan+rvv10 | 600 | Zn2F4 | 11.451 | 42 | −43.88317 | −0.103 | 0.0016 |
| VASP | r2scan+rvv10 (spin) | 500 | Cs2Cu2F6 | 16.271 | 6 | −114.24222 |  | 0.2403 |
| VASP | r2scan+rvv10 (spin) | 600 | Cs2Cu2F6 | 15.713 | 6 | −114.24158 | 0.119 | 0.0322 |
| VASP | r2scan+rvv10 (spin) | 600 | Cs2Cu2F6 | 15.713 | 21 | −114.24237 | 0.111 | 0.0344 |
| VASP | r2scan+rvv10 | 500 | Cs2Cu2F6 | 15.713 | 12 | −113.78555 |  | 0.1536 |
| VASP | r2scan+rvv10 (spin) | 500 | Cs2Cu2F6 | 15.713 | 12 | −114.27280 |  | 0.0201 |
| VASP | r2scan+rvv10 (spin) | 500 | Cs2Cu2F6 | 15.713 | 12 | −114.39454 |  | 0.0826 |
| VASP | r2scan+rvv10 (spin) | 500 | Cs4Cu4F12 | 15.713 | 10 | −228.82531 |  | 0.0356 |
| VASP | r2scan+rvv10 (spin) | 500 | Cs2Cu2F6 | 15.713 | 13 | −114.27489 |  | 0.0209 |
| VASP | r2scan+rvv10 (spin) | 500 | Cs4Cu4F12 | 15.713 | 10 | −228.54831 |  | 0.0244 |
| VASP | r2scan+rvv10 (spin) | 600 | Cs4Cu4F12 | 15.713 | 15 | −228.75810 | −0.278 | 0.0448 |
| VASP | r2scan+rvv10 (spin) | 500 | Cs3Zn3F9 | 16.471 | 5 | −172.07350 |  | 0.0624 |
| VASP | r2scan+rvv10 | 600 | Cs3Zn3F9 | 16.168 | 4 | −172.04168 | 0.020 | 0.0035 |
| VASP | r2scan+rvv10 | 600 | Cs3Zn3F9 | 16.168 | 16 | −172.04210 | 0.020 | 0.0046 |
| VASP | r2scan+rvv10 (spin) | 600 | Cs4Cu4Zn4F16Li2 | 15.905 | 18 | −302.49376 | 0.066 | 0.0047 |
